# Inelastic neutron scattering: Cr2Se2O7, polymorph S5

The nominal charges in Cr2Se2O7 are Cr +3, Se +4 and O -2.

Inelastic neutron scattering of polymorph S5: peaks of a powder's coherent one-phonon spectrum at 20 K, from the learned potential's phonons, averaged over Q from 2 to 10 1/Å
A peak is a bin, 1.31 meV wide, that stands over three combined standard errors above the dip between it and any higher one. The search starts after the first bin that lies wholly above 0.1 THz, and at most the ten highest are listed.
| Energy (meV) | THz | S (fm² per meV and atom) | Standard error of S over ten batches of directions |
| --- | --- | --- | --- |
| 8.5 | 2.06 | 0.1438 | ±0.0051 |
| 16.4 | 3.96 | 0.0776 | ±0.0023 |
| 24.2 | 5.86 | 0.0738 | ±0.0022 |
| 26.8 | 6.49 | 0.0685 | ±0.0013 |
| 37.3 | 9.02 | 0.0473 | ±0.0011 |
| 41.2 | 9.97 | 0.0405 | ±0.0009 |
| 46.5 | 11.24 | 0.0310 | ±0.0006 |
| 53.0 | 12.82 | 0.0336 | ±0.0007 |
| 59.6 | 14.41 | 0.0456 | ±0.0009 |
| 67.4 | 16.31 | 0.0492 | ±0.0005 |

Limits and warnings
The bars cover the sampling alone. Incoherent scattering, absorption, scattering by several phonons and the modes' widths are left out, as is which Q and E an instrument can reach.
No separate long-range electric term is added to the phonons, so the splitting of longitudinal from transverse optical modes is missing at Γ and rough near it.
The potential has no spins, and magnetic scattering is left out.

Wall time and hardware
The phonons, the pair distributions and the neutron spectra together, in the learned potential, for S5 (22 atoms in the cell): 32 s on one H100 and 20 CPU cores, both shared with up to five other calculations.
